# Inelastic neutron scattering: Fe5Pd4O2F14, polymorph S6

The nominal charges in Fe5Pd4O2F14 are Fe +2, Pd +2, O -2 and F -1.

Inelastic neutron scattering of polymorph S6: peaks of a powder's coherent one-phonon spectrum at 20 K, from the learned potential's phonons, averaged over Q from 2 to 10 1/Å
A peak is a bin, 1.06 meV wide, that stands over three combined standard errors above the dip between it and any higher one. The search starts after the first bin that lies wholly above 0.1 THz, and at most the ten highest are listed.
| Energy (meV) | THz | S (fm² per meV and atom) | Standard error of S over ten batches of directions |
| --- | --- | --- | --- |
| 8.0 | 1.92 | 0.1586 | ±0.0032 |
| 13.3 | 3.21 | 0.1569 | ±0.0028 |
| 20.7 | 5.00 | 0.1039 | ±0.0017 |
| 26.0 | 6.28 | 0.1006 | ±0.0019 |
| 31.3 | 7.56 | 0.0541 | ±0.0009 |
| 35.5 | 8.59 | 0.0508 | ±0.0011 |
| 42.9 | 10.38 | 0.0359 | ±0.0009 |
| 46.1 | 11.15 | 0.0262 | ±0.0004 |
| 54.6 | 13.20 | 0.0451 | ±0.0006 |
| 62.0 | 15.00 | 0.0404 | ±0.0006 |

Limits and warnings
The bars cover the sampling alone. Incoherent scattering, absorption, scattering by several phonons and the modes' widths are left out, as is which Q and E an instrument can reach.
For Fe in S6 41% of the rms force isn't harmonic at 600 K, so that element's motion is rough from there.
No separate long-range electric term is added to the phonons, so the splitting of longitudinal from transverse optical modes is missing at Γ and rough near it.
The potential has no spins, and magnetic scattering is left out.

Wall time and hardware
The phonons, the pair distributions and the neutron spectra together, in the learned potential, for S6 (50 atoms in the cell): 86 s on one H100 and 20 CPU cores, both shared with up to five other calculations.
